# Thermoelectric transport: Al5N3P2O12, polymorph S4

The nominal charges in Al5N3P2O12 are Al +3, N +5, P -3 and O -2.

Flat bands
The holes and the electrons of S4 have a mass over 30, so a band's Seebeck coefficient doesn't apply to them.

No power factor or zT
Neither is given for holes and electrons, since their scattering wasn't calculated.
